# Phonons of As2Se3 in DFT: Ta5Sb4As5Se8N18

Calculated with VASP (r²SCAN+rVV10) and phonopy.

## The displacements

| Run | Atom | Displacement (Å) | Energy above the undisplaced cell (meV) | Restoring force over displacement (eV/Å²) | Electronic steps |
| --- | --- | --- | --- | --- | --- |
| 1 | As 1 | −0.0131 −0.0151 −0.0000 | 1.20 | 8.942 | 9 |
| 2 | As 1 | −0.0131 0.0151 −0.0000 | 1.03 | 9.441 | 9 |
| 3 | As 1 | 0.0116 0.0000 −0.0163 | 2.55 | 9.155 | 9 |
| 4 | As 17 | −0.0131 −0.0151 −0.0000 | 1.08 | 9.268 | 9 |
| 5 | As 17 | −0.0131 0.0151 −0.0000 | 1.42 | 9.120 | 9 |
| 6 | As 17 | 0.0116 0.0000 −0.0163 | 1.98 | 9.525 | 9 |
| 7 | Se 33 | −0.0131 −0.0151 −0.0000 | 3.27 | 7.971 | 9 |
| 8 | Se 33 | −0.0131 0.0151 −0.0000 | 0.80 | 8.501 | 9 |
| 9 | Se 33 | 0.0116 0.0000 −0.0163 | 0.78 | 3.357 | 9 |
| 10 | Se 49 | −0.0131 −0.0151 −0.0000 | 1.44 | 7.958 | 9 |
| 11 | Se 49 | −0.0131 0.0151 −0.0000 | 2.11 | 7.509 | 9 |
| 12 | Se 49 | 0.0116 0.0000 −0.0163 | 1.30 | 7.849 | 9 |
| 13 | Se 65 | −0.0131 −0.0151 −0.0000 | 2.82 | 9.616 | 9 |
| 14 | Se 65 | −0.0131 0.0151 −0.0000 | 1.79 | 2.494 | 9 |
| 15 | Se 65 | 0.0116 0.0000 −0.0163 | 0.33 | 7.226 | 9 |
| 16 | As 1 | 0.0131 0.0151 0.0000 | 2.41 | 9.168 | 9 |
| 17 | As 1 | 0.0131 −0.0151 0.0000 | 2.70 | 9.206 | 9 |
| 18 | As 1 | −0.0116 0.0000 0.0163 | 1.00 | 8.548 | 9 |
| 19 | As 17 | 0.0131 0.0151 0.0000 | 2.59 | 9.093 | 9 |
| 20 | As 17 | 0.0131 −0.0151 0.0000 | 2.32 | 9.689 | 9 |
| 21 | As 17 | −0.0116 0.0000 0.0163 | 1.68 | 8.846 | 9 |
| 22 | Se 33 | 0.0131 0.0151 0.0000 | 0.00 | 8.424 | 9 |
| 23 | Se 33 | 0.0131 −0.0151 0.0000 | 2.56 | 8.291 | 9 |
| 24 | Se 33 | −0.0116 0.0000 0.0163 | 0.57 | 3.359 | 9 |
| 25 | Se 49 | 0.0131 0.0151 0.0000 | 1.69 | 7.730 | 9 |
| 26 | Se 49 | 0.0131 −0.0151 0.0000 | 0.97 | 7.914 | 9 |
| 27 | Se 49 | −0.0116 0.0000 0.0163 | 1.91 | 8.237 | 9 |
| 28 | Se 65 | 0.0131 0.0151 0.0000 | 0.94 | 9.186 | 9 |
| 29 | Se 65 | 0.0131 −0.0151 0.0000 | −0.79 | 2.503 | 9 |
| 30 | Se 65 | −0.0116 0.0000 0.0163 | 2.65 | 7.695 | 9 |

## The run that the report quotes

```
DAV:   3    -0.114990470350E+04    0.13705E-01   -0.15786E-01  1064   0.933E-01    0.356E-01
DAV:   4    -0.114990672020E+04   -0.20167E-02   -0.32332E-02  1224   0.419E-01    0.190E-01
DAV:   5    -0.114990702620E+04   -0.30600E-03   -0.39552E-03  1120   0.141E-01    0.763E-02
DAV:   6    -0.114990694924E+04    0.76961E-04   -0.62422E-04  1304   0.882E-02    0.331E-02
DAV:   7    -0.114990689311E+04    0.56122E-04   -0.11261E-04  1168   0.376E-02    0.787E-03
DAV:   8    -0.114990688872E+04    0.43917E-05   -0.29638E-05  1168   0.226E-02    0.427E-03
DAV:   9    -0.114990688894E+04   -0.21518E-06   -0.29764E-06   712   0.807E-03
   1 F= -.11499069E+04 E0= -.11499069E+04  d E =-.322354E-20
```

```
  FREE ENERGIE OF THE ION-ELECTRON SYSTEM (eV)
  ---------------------------------------------------
  free  energy   TOTEN  =     -1149.90688894 eV

  energy  without entropy=    -1149.90688894  energy(sigma->0) =    -1149.90688894
 POSITION                                       TOTAL-FORCE (eV/Angst)
 -----------------------------------------------------------------------------------
     -6.10539      1.97134     -8.88752        -0.025241      0.025924      0.022416
     -1.77278      1.97134     -8.88610        -0.055618      0.008341      0.003897
      2.55982      1.97134     -8.88468        -0.055202      0.008935      0.006401
     -1.77278     -8.01722     -8.88610        -0.056317      0.008781      0.006607
      3.77460     -3.02294     -9.23894         0.055287      0.008953     -0.005929
     -0.55800      6.96563     -9.24036         0.054593      0.007404     -0.005030
     -4.89061     -3.02294     -9.24178         0.053738      0.009426     -0.004693
     -0.55800     -3.02294     -9.24036         0.054920      0.009308     -0.005922
     -7.00209      8.01722     -3.20058         0.054501     -0.008997     -0.006326
    -11.33470     -1.97134     -3.20200         0.055001     -0.008979     -0.006693
     -7.00209     -1.97134     -3.20058         0.055137     -0.008902     -0.006649
     -2.66948     -1.97134     -3.19916         0.053534     -0.008197     -0.006474
     -8.21687      3.02294     -2.84632        -0.053521     -0.009455      0.006639
     -3.88426      3.02294     -2.84489        -0.055549     -0.009058      0.007871
     -8.21687     -6.96563     -2.84632        -0.055046     -0.008725      0.004742
    -12.54948      3.02294     -2.84774        -0.054869     -0.008630      0.005660
     -8.20595      3.24574     -6.17223        -0.045161     -0.011454     -0.023840
     -3.87334      3.24574     -6.17081        -0.016408      0.111068      0.023154
      0.45926      3.24574     -6.16939        -0.045087     -0.011005     -0.026566
     -3.87334     -6.74283     -6.17081        -0.044810     -0.012126     -0.025137
      1.54256     -1.74855    -11.95565         0.043713     -0.012336      0.025546
      5.87516     -1.74855    -11.95422         0.044322     -0.012757      0.025325
     -7.12266     -1.74855    -11.95849         0.043892     -0.012703      0.025304
     -2.79005     -1.74855    -11.95707         0.045981     -0.012336      0.024881
     -4.90153      6.74283     -5.91587         0.045484      0.012628      0.025440
     -9.23414     -3.24574     -5.91729         0.044290      0.011449      0.025275
     -4.90153     -3.24574     -5.91587         0.042803      0.013030      0.024702
     -0.56892     -3.24574     -5.91444         0.043836      0.012508      0.025747
     -5.98482      1.74855     -0.12961        -0.044317      0.011826     -0.025052
     -1.65221      1.74855     -0.12818        -0.044552      0.010258     -0.026636
    -14.65004      1.74855     -0.13245        -0.043999      0.011824     -0.028750
    -10.31743      1.74855     -0.13103        -0.042167      0.012329     -0.023895
     -4.52441      1.21082     -7.21534        -0.036820     -0.080667     -0.025743
     -0.20490      1.19571     -7.21392         0.030305      0.085006      0.027745
     -4.53751     -8.79286     -7.21535         0.030016      0.084485      0.027172
     -8.87012      1.19571     -7.21677         0.030809      0.084489      0.027502
      2.20672     -3.79857    -10.91111        -0.029413      0.084645     -0.027251
     -2.12588      6.19000    -10.91253        -0.029834      0.085661     -0.027440
      2.20672      6.19000    -10.91111        -0.029267      0.084835     -0.027473
     -2.12588     -3.79857    -10.91253        -0.030149      0.085378     -0.027543
      0.09525     -1.19571     -4.86991        -0.029354     -0.084727     -0.027380
     -4.23736      8.79286     -4.87133        -0.029609     -0.084241     -0.026788
     -8.56997     -1.19571     -4.87275        -0.029672     -0.084551     -0.026935
     -4.23736     -1.19571     -4.87133        -0.030242     -0.082222     -0.032920
     -6.64899      3.79857     -1.17414         0.029532     -0.084499      0.026444
    -10.98160     -6.19000     -1.17557         0.029764     -0.084193      0.027023
     -6.64899     -6.19000     -1.17414         0.029304     -0.084555      0.027650
    -10.98160      3.79857     -1.17557         0.029317     -0.084647      0.028009
     -6.70245      4.08826     -7.89569         0.011230     -0.024773     -0.009137
     -2.36985      4.08826     -7.89426         0.035234     -0.004626     -0.012265
      1.96276      4.08826     -7.89284         0.017518     -0.024445     -0.004966
     -2.36985     -5.90031     -7.89426         0.017524     -0.024386     -0.005040
      0.03906     -0.90602    -10.23219        -0.016900     -0.024224      0.004753
      4.37167     -0.90602    -10.23077        -0.017117     -0.024163      0.004951
     -8.62616     -0.90602    -10.23504        -0.017365     -0.023571      0.004215
     -4.29355     -0.90602    -10.23362        -0.019285     -0.023189      0.007693
     -6.40503      5.90031     -4.19241        -0.016903      0.024056      0.005039
    -10.73763     -4.08826     -4.19384        -0.016997      0.025228      0.004477
     -6.40503     -4.08826     -4.19241        -0.017207      0.024187      0.005119
     -2.07242     -4.08826     -4.19099        -0.016494      0.024035      0.004830
     -4.48132      0.90602     -1.85306         0.016975      0.024176     -0.004729
     -0.14871      0.90602     -1.85164         0.016944      0.024008     -0.004501
    -13.14654      0.90602     -1.85591         0.016621      0.023966     -0.004421
     -8.81393      0.90602     -1.85448         0.017002      0.024014     -0.005387
     -4.70274      2.97999    -10.61245         0.074765     -0.014940     -0.009942
     -0.37014      2.97999    -10.61102         0.085598     -0.009552     -0.011785
      3.96247      2.97999    -10.60960         0.084037     -0.012384     -0.009362
     -0.37014     -7.00858    -10.61102         0.087401     -0.012333     -0.008361
      2.37196     -2.01429     -7.51401        -0.084350     -0.012795      0.009506
     -1.96065      7.97427     -7.51544        -0.083732     -0.012229      0.009426
     -6.29326     -2.01429     -7.51686        -0.080840     -0.010172      0.011178
     -1.96065     -2.01429     -7.51544        -0.084102     -0.012862      0.009459
     -8.40474      7.00858     -1.47565        -0.083709      0.012838      0.009774
    -12.73734     -2.97999     -1.47708        -0.084246      0.012862      0.010258
     -8.40474     -2.97999     -1.47565        -0.084170      0.012602      0.009657
     -4.07213     -2.97999     -1.47423        -0.084042      0.012760      0.009597
     -6.81422      2.01429     -4.57124         0.084120      0.013064     -0.009970
     -2.48161      2.01429     -4.56982         0.086610      0.009226     -0.005625
     -6.81422     -7.97427     -4.57124         0.084203      0.012420     -0.009176
    -11.14683      2.01429     -4.57266         0.083819      0.012676     -0.009350
 -----------------------------------------------------------------------------------
    total drift:                               -0.000132     -0.000018      0.000088
```

## Frequencies at the wave vectors that the supercell holds, in THz

(−0.250, 0.500, 0.500): 1.08 1.08 1.17 1.17 1.25 1.25 1.29 1.29 1.75 1.75 1.89 1.89 2.06 2.06 2.23 2.23 2.51 2.51 2.64 2.64 2.81 2.81 2.92 2.92 3.14 3.14 3.22 3.22 3.71 3.71 3.85 3.85 4.20 4.20 4.36 4.36 5.88 5.88 5.90 5.90 6.59 6.59 6.65 6.65 6.99 6.99 7.14 7.14 7.34 7.34 7.40 7.40 7.53 7.53 7.59 7.59 8.16 8.16 8.30 8.30

(0.500, 0.000, 0.000): 1.44 1.44 1.55 1.55 1.64 1.64 1.74 1.74 1.82 1.82 1.94 1.94 2.15 2.15 2.22 2.22 2.38 2.38 2.51 2.51 2.55 2.55 2.71 2.71 2.96 2.96 3.04 3.04 3.94 3.94 4.06 4.06 4.15 4.15 4.31 4.31 5.80 5.80 5.84 5.84 6.62 6.62 6.72 6.72 6.99 6.99 7.04 7.04 7.33 7.33 7.40 7.40 7.66 7.66 7.70 7.70 8.09 8.09 8.11 8.11

Further known sources of error: the mesh of k-points or wave vectors.
